# A swap for S6: PtPb3Cl10

Its self-consistent runs, the preliminary ones and those for corrections included. Energies and band edges depend on the cutoff and k-points, and different programs and functionals share no zero. A gap that is reported also takes in k-points off these meshes
| Program | Functional | Cutoff (eV) | Cell | Å³/atom | k-points | Energy (eV) | Band edges on its mesh (eV) | Pressure (GPa) | Largest force (eV/Å) |
| --- | --- | --- | --- | --- | --- | --- | --- | --- | --- |
| Our DFT code | r2scan+rvv10 | 500 | Pb6Pt2Cl20 | 26.602 | 7 | −118261.75330 | 3.6287 5.6699 | −0.016 | 0.0199 |
| Our DFT code | r2scan+rvv10 | 500 | Pb6Pt2Cl20 | 26.591 | 7 | −118261.75445 | 3.6405 5.6675 | 0.000 | 0.0028 |
| Our DFT code | r2scan+rvv10 | 500 | Pb6Pt2Cl20 | 26.591 | 21 | −118261.75451 | 3.6406 5.6409 | 0.000 | 0.0027 |
| Our DFT code | r2scan+rvv10 | 500 | Pt6Pb18Cl60 | 26.591 | 4 | −354783.82034 | 3.6686 5.1283 | −0.119 | 0.0261 |
| Our DFT code | r2scan+rvv10 (spin) | 500 | Pt6Pb18Cl60 | 26.591 | 4 | −354783.82034 | 3.6686 5.1283 | −0.119 | 0.0261 |
| Our DFT code | r2scan+rvv10 | 500 | Pt6Pb18Cl60 | 26.591 | 4 | −354783.70758 | 3.8782 5.1177 | 0.131 | 0.0058 |
| Our DFT code | r2scan+rvv10 (spin) | 500 | Pt6Pb18Cl60 | 26.591 | 4 | −354783.70758 | 3.8782 5.1177 | 0.131 | 0.0058 |
| Our DFT code | r2scan+rvv10 | 500 | Pb18Pt6Cl60 | 26.591 | 4 | −354783.18104 | 3.6783 5.0637 | 0.120 | 0.0146 |
| Our DFT code | r2scan+rvv10 (spin) | 500 | Pb18Pt6Cl60 | 26.591 | 4 | −354783.18104 | 3.6783 5.0637 | 0.120 | 0.0146 |
| Our DFT code | r2scan+rvv10 | 500 | Pb6Pt2Cl20 | 26.591 | 10 | −118261.75449 | 3.6379 5.6489 | 0.000 | 0.0027 |
| Our DFT code | r2scan+rvv10 | 500 | Pb6Pt2Cl20 | 26.591 | 7 | −118261.75445 | 3.6405 5.6676 |  |  |
| Our DFT code | r2scan+rvv10 | 500 | Pb6Pt2Cl20 | 26.591 | 8 | −118261.75444 | 3.6379 5.6512 | 0.000 | 0.0027 |
| Our DFT code | r2scan+rvv10 | 500 | Pt6Pb18Cl60 | 26.591 | 5 | −354783.82064 | 3.6694 5.1310 | −0.119 | 0.0262 |
| Our DFT code | r2scan+rvv10 | 500 | Pt6Pb18Cl60 | 26.591 | 5 | −354783.70793 | 3.8770 5.1207 | 0.131 | 0.0059 |
| Our DFT code | r2scan+rvv10 | 500 | Pb18Pt6Cl60 | 26.591 | 4 | −354785.26302 | 3.6379 5.6515 | −0.003 | 0.0092 |
